# A search for the voltage window for S7: TiXeO3

Its self-consistent runs, the preliminary ones and those for corrections included. Energies and band edges depend on the cutoff and k-points, and different programs and functionals share no zero
| Program | Functional | Cutoff (eV) | Cell | Å³/atom | k-points | Energy (eV) | Pressure (GPa) | Largest force (eV/Å) |
| --- | --- | --- | --- | --- | --- | --- | --- | --- |
| VASP | r2scan+rvv10 (spin) | 500 | O8 | 12.975 | 12 | −45.84282 |  | 0.6843 |
| VASP | r2scan+rvv10 (spin) | 600 | O8 | 16.454 | 12 | −46.56325 | 0.070 | 0.0352 |
| VASP | r2scan+rvv10 (spin) | 600 | O8 | 16.393 | 9 | −46.56359 | 0.007 | 0.0042 |
| VASP | r2scan+rvv10 | 500 | O8 | 16.393 | 9 | −40.87265 |  | 0.2181 |
| VASP | r2scan+rvv10 (spin) | 500 | O8 | 16.393 | 9 | −46.54343 |  | 0.1065 |
| VASP | r2scan+rvv10 (spin) | 500 | O8 | 16.393 | 9 | −46.54144 |  | 0.0978 |
| VASP | r2scan+rvv10 (spin) | 500 | O16 | 16.393 | 9 | −93.06973 |  | 0.0946 |
| VASP | r2scan+rvv10 (spin) | 500 | O16 | 16.393 | 10 | −93.08538 |  | 0.0902 |
| VASP | r2scan+rvv10 (spin) | 600 | O8 | 16.393 | 26 | −46.56325 | −0.108 | 0.0045 |
| VASP | r2scan+rvv10 (spin) | 500 | O8 | 12.975 | 24 | −45.84319 |  | 0.6848 |
| VASP | r2scan+rvv10 (spin) | 500 | O8 | 12.975 | 24 | −46.15198 |  | 0.6853 |
| VASP | r2scan+rvv10 (spin) | 500 | O16 | 12.975 | 22 | −92.15458 |  | 0.7489 |
| VASP | r2scan+rvv10 (spin) | 500 | Xe4 | 72.610 | 8 | −93.58586 |  | 0.0000 |
| VASP | r2scan+rvv10 | 600 | Xe4 | 57.810 | 4 | −93.69033 | −0.002 | 0.0000 |
| VASP | r2scan+rvv10 | 600 | Xe4 | 57.743 | 8 | −93.69119 | −0.000 | 0.0000 |
| VASP | r2scan+rvv10 | 600 | Xe4 | 57.743 | 16 | −93.69341 | −0.006 | 0.0000 |
| VASP | r2scan+rvv10 (spin) | 500 | Ti4O8 | 10.222 | 16 | −146.40333 |  | 0.0331 |
| VASP | r2scan+rvv10 | 600 | Ti4O8 | 10.145 | 12 | −146.45188 | 0.024 | 0.0081 |
| VASP | r2scan+rvv10 | 600 | Ti4O8 | 10.145 | 39 | −146.45347 | 0.033 | 0.0082 |
| VASP | r2scan+rvv10 (spin) | 500 | Ti2O4 | 10.403 | 15 | −73.14892 |  | 0.0108 |
| VASP | r2scan+rvv10 | 600 | Ti2O4 | 10.331 | 12 | −73.17050 | 0.100 | 0.0048 |
| VASP | r2scan+rvv10 | 600 | Ti2O4 | 10.331 | 42 | −73.17343 | 0.074 | 0.0068 |
| VASP | r2scan+rvv10 (spin) | 500 | Li8Ti4O12 | 8.802 | 12 | −231.40800 |  | 0.0521 |
| VASP | r2scan+rvv10 | 600 | Li8Ti4O12 | 8.689 | 8 | −231.49419 | 0.055 | 0.0266 |
| VASP | r2scan+rvv10 | 600 | Li8Ti4O12 | 8.689 | 34 | −231.49456 | 0.052 | 0.0263 |
| VASP | r2scan+rvv10 (spin) | 500 | Li4Ti8O18 | 9.994 | 7 | −335.18282 |  | 0.0898 |
| VASP | r2scan+rvv10 | 600 | Li4Ti8O18 | 9.942 | 7 | −335.28623 | −0.009 | 0.0213 |
| VASP | r2scan+rvv10 | 600 | Li4Ti8O18 | 9.942 | 14 | −335.28614 | −0.002 | 0.0227 |
